# Tests for magnetic moments: Ba5MgZnFeAgBr18

The nominal charges in Ba5MgZnFeAgBr18 are Ba +2, Mg +2, Zn +2, Fe +2, Ag +2 and Br -1.

Our DFT code, spin-polarised r²SCAN+U with U in eV of Ag 1.34 (matched to HSE06), Fe 4.14, polymorph F2-5 (state S25), seeded moments: free atoms (some lines and columns)
Crystal: 54 atoms, lattice volume = 1691.463 Å³
Starting moments: Σ|m| = 10.81 μB on 10 of 54 sites
SCF iter   1: F=-194894.317079 eV  dr2=1.00e2  M=8.134 μB ∫|m|=8.348 μB
SCF iter   2: F=-194940.824548 eV  dr2=4.38e1  M=10.000 μB ∫|m|=10.140 μB
SCF iter  10: F=-194965.399519 eV  dr2=1.04e0  M=10.000 μB ∫|m|=10.122 μB
SCF iter  19: F=-194966.269189 eV  dr2=1.19e-5  M=10.000 μB ∫|m|=10.128 μB
SCF converged after 19 iterations
Magnetization: 10.0000 μB (238.0000 up, 228.0000 down)
Absolute magnetization: 10.1167 μB (∫|ρ↑−ρ↓|, with the PAW one-centre terms)
E sigma→0 (E₀):  -194966.269189 eV

Our DFT code, spin-polarised r²SCAN+U with U in eV of Ag 1.34 (matched to HSE06), Fe 4.14, polymorph F2-5 (state S25), seeded moments: nominal charges (some lines and columns)
Crystal: 54 atoms, lattice volume = 1691.463 Å³
Starting moments: Σ|m| = 10.31 μB on 10 of 54 sites
SCF iter   1: dr2=8.01e1  M=7.999 μB ∫|m|=8.227 μB
SCF iter   2: dr2=2.89e1  M=8.004 μB ∫|m|=9.091 μB
SCF iter  24: F=-194965.379284 eV  dr2=1.50e-4  M=6.000 μB ∫|m|=9.057 μB
SCF iter  47: F=-194965.384864 eV  dr2=8.95e-6  M=6.000 μB ∫|m|=9.052 μB
SCF converged after 47 iterations
Magnetization: 6.0004 μB (236.0002 up, 229.9998 down)
Absolute magnetization: 9.0313 μB (∫|ρ↑−ρ↓|, with the PAW one-centre terms)
E sigma→0 (E₀):  -194965.372548 eV

Our DFT code, spin-polarised r²SCAN+U with U in eV of Ag 1.34 (matched to HSE06), Fe 4.14, polymorph F2-5 (state S25), seeded moments: last state (some lines and columns)
Crystal: 54 atoms, lattice volume = 1691.463 Å³
Starting moments: Σ|m| = 8.42 μB on 5 of 54 sites
SCF iter   1: dr2=5.57e1  M=10.000 μB ∫|m|=10.032 μB
SCF iter   2: dr2=2.42e1  M=10.000 μB ∫|m|=10.104 μB
SCF iter   9: dr2=3.25e-3  M=10.000 μB ∫|m|=10.127 μB
SCF iter  16: F=-194966.269205 eV  dr2=1.01e-6  M=10.000 μB ∫|m|=10.128 μB
SCF converged after 16 iterations
Magnetization: 10.0000 μB (238.0000 up, 228.0000 down)
Absolute magnetization: 10.1166 μB (∫|ρ↑−ρ↓|, with the PAW one-centre terms)
E sigma→0 (E₀):  -194966.269205 eV

Our DFT code, spin-polarised r²SCAN+U with U in eV of Ag 1.34 (matched to HSE06), Fe 4.13, polymorph F2 (state F2-1), seeded moments: free atoms (some lines and columns)
Crystal: 54 atoms, lattice volume = 1700.700 Å³
Starting moments: Σ|m| = 11.22 μB on 13 of 54 sites
SCF iter   1: F=-194929.271551 eV  dr2=6.20e1  M=10.000 μB ∫|m|=10.103 μB
SCF iter   2: F=-194951.744726 eV  dr2=2.73e1  M=10.000 μB ∫|m|=10.144 μB
SCF iter   9: F=-194966.298017 eV  dr2=6.50e-3  M=10.000 μB ∫|m|=10.139 μB
SCF iter  16: F=-194966.313580 eV  dr2=3.58e-6  M=10.000 μB ∫|m|=10.125 μB
SCF converged after 16 iterations
Magnetization: 10.0000 μB (238.0000 up, 228.0000 down)
Absolute magnetization: 10.1160 μB (∫|ρ↑−ρ↓|, with the PAW one-centre terms)
E sigma→0 (E₀):  -194966.313580 eV

Our DFT code, spin-polarised r²SCAN+U with U in eV of Ag 1.34 (matched to HSE06), Fe 4.13, polymorph F2 (state F2-1), seeded moments: nominal charges (some lines and columns)
Crystal: 54 atoms, lattice volume = 1700.700 Å³
Starting moments: Σ|m| = 10.72 μB on 13 of 54 sites
SCF iter   1: dr2=7.56e1  M=8.044 μB ∫|m|=8.390 μB
SCF iter   2: dr2=4.19e1  M=8.195 μB ∫|m|=8.832 μB
SCF iter  18: F=-194965.415873 eV  dr2=1.97e-1  M=8.034 μB ∫|m|=9.410 μB
SCF iter  34: F=-194965.941230 eV  dr2=1.47e-5  M=8.001 μB ∫|m|=9.467 μB
SCF converged after 34 iterations
Magnetization: 8.0007 μB (237.0004 up, 228.9996 down)
Absolute magnetization: 9.4500 μB (∫|ρ↑−ρ↓|, with the PAW one-centre terms)
E sigma→0 (E₀):  -194965.936429 eV

Our DFT code, spin-polarised r²SCAN+U with U in eV of Ag 1.34 (matched to HSE06), Fe 4.13, polymorph F2 (state F2-1), seeded moments: last state (some lines and columns)
Crystal: 54 atoms, lattice volume = 1700.700 Å³
Starting moments: Σ|m| = 8.63 μB on 7 of 54 sites
SCF iter   1: dr2=5.73e1  M=10.000 μB ∫|m|=10.022 μB
SCF iter   2: dr2=2.52e1  M=10.000 μB ∫|m|=10.048 μB
SCF iter   9: dr2=7.04e-3  M=10.000 μB ∫|m|=10.126 μB
SCF iter  16: F=-194966.313583 eV  dr2=1.19e-6  M=10.000 μB ∫|m|=10.125 μB
SCF converged after 16 iterations
Magnetization: 10.0000 μB (238.0000 up, 228.0000 down)
Absolute magnetization: 10.1158 μB (∫|ρ↑−ρ↓|, with the PAW one-centre terms)
E sigma→0 (E₀):  -194966.313583 eV

Our DFT code, spin-polarised r²SCAN+U with U in eV of Ag 1.37 (matched to HSE06), Fe 4.09, polymorph S147, seeded moments: free atoms (some lines and columns)
Crystal: 27 atoms, lattice volume = 854.211 Å³
Starting moments: Σ|m| = 5.57 μB on 6 of 27 sites
SCF iter   1: F=-97456.142359 eV  dr2=3.88e1  M=4.255 μB ∫|m|=4.491 μB
SCF iter   2: F=-97473.933074 eV  dr2=1.67e1  M=5.000 μB ∫|m|=5.086 μB
SCF iter  11: F=-97482.441357 eV  dr2=6.65e-1  M=5.000 μB ∫|m|=5.075 μB
SCF iter  20: F=-97482.991721 eV  dr2=1.68e-5  M=5.000 μB ∫|m|=5.063 μB
SCF converged after 20 iterations
Magnetization: 5.0000 μB (119.0000 up, 114.0000 down)
Absolute magnetization: 5.0585 μB (∫|ρ↑−ρ↓|, with the PAW one-centre terms)
E sigma→0 (E₀):  -97482.991721 eV

Our DFT code, spin-polarised r²SCAN+U with U in eV of Ag 1.37 (matched to HSE06), Fe 4.09, polymorph S147, seeded moments: nominal charges (some lines and columns)
Crystal: 27 atoms, lattice volume = 854.211 Å³
Starting moments: Σ|m| = 5.32 μB on 6 of 27 sites
SCF iter   1: dr2=3.80e1  M=3.975 μB ∫|m|=4.113 μB
SCF iter   2: dr2=1.06e1  M=4.212 μB ∫|m|=4.454 μB
SCF iter  13: F=-97482.629865 eV  dr2=4.28e-2  M=4.075 μB ∫|m|=4.596 μB
SCF iter  25: F=-97482.660345 eV  dr2=8.57e-6  M=4.073 μB ∫|m|=4.543 μB
SCF converged after 25 iterations
Magnetization: 4.0734 μB (118.5367 up, 114.4633 down)
Absolute magnetization: 4.5323 μB (∫|ρ↑−ρ↓|, with the PAW one-centre terms)
E sigma→0 (E₀):  -97482.649775 eV

Our DFT code, spin-polarised r²SCAN+U with U in eV of Ag 1.37 (matched to HSE06), Fe 4.09, polymorph S147, seeded moments: last state (some lines and columns)
Crystal: 27 atoms, lattice volume = 854.211 Å³
Starting moments: Σ|m| = 4.35 μB on 4 of 27 sites
SCF iter   1: dr2=2.74e1  M=5.000 μB ∫|m|=5.011 μB
SCF iter   2: dr2=1.19e1  M=5.000 μB ∫|m|=5.035 μB
SCF iter   8: dr2=5.71e-3  M=5.000 μB ∫|m|=5.063 μB
SCF iter  14: F=-97482.991728 eV  dr2=1.01e-5  M=5.000 μB ∫|m|=5.063 μB
SCF converged after 14 iterations
Magnetization: 5.0000 μB (119.0000 up, 114.0000 down)
Absolute magnetization: 5.0584 μB (∫|ρ↑−ρ↓|, with the PAW one-centre terms)
E sigma→0 (E₀):  -97482.991728 eV

Our DFT code, spin-polarised r²SCAN+U with U in eV of Ag 1.39 (matched to HSE06), Fe 4.04, polymorph S193, seeded moments: free atoms (some lines and columns)
Crystal: 27 atoms, lattice volume = 881.736 Å³
Starting moments: Σ|m| = 5.69 μB on 6 of 27 sites
SCF iter   1: F=-97459.602732 eV  dr2=3.67e1  M=5.000 μB ∫|m|=5.054 μB
SCF iter   2: F=-97474.775853 eV  dr2=1.52e1  M=5.000 μB ∫|m|=5.098 μB
SCF iter   8: F=-97482.992819 eV  dr2=2.84e-3  M=5.000 μB ∫|m|=5.056 μB
SCF iter  15: F=-97482.999976 eV  dr2=3.92e-6  M=5.000 μB ∫|m|=5.063 μB
SCF converged after 15 iterations
Magnetization: 5.0000 μB (119.0000 up, 114.0000 down)
Absolute magnetization: 5.0596 μB (∫|ρ↑−ρ↓|, with the PAW one-centre terms)
E sigma→0 (E₀):  -97482.999976 eV

Our DFT code, spin-polarised r²SCAN+U with U in eV of Ag 1.39 (matched to HSE06), Fe 4.04, polymorph S193, seeded moments: nominal charges (some lines and columns)
Crystal: 27 atoms, lattice volume = 881.736 Å³
Starting moments: Σ|m| = 5.44 μB on 6 of 27 sites
SCF iter   1: dr2=4.24e1  M=3.936 μB ∫|m|=4.052 μB
SCF iter   2: dr2=1.58e1  M=5.000 μB ∫|m|=5.067 μB
SCF iter  13: F=-97482.647869 eV  dr2=9.75e-2  M=5.000 μB ∫|m|=5.088 μB
SCF iter  25: F=-97482.999980 eV  dr2=2.06e-6  M=5.000 μB ∫|m|=5.063 μB
SCF converged after 25 iterations
Magnetization: 5.0000 μB (119.0000 up, 114.0000 down)
Absolute magnetization: 5.0596 μB (∫|ρ↑−ρ↓|, with the PAW one-centre terms)
E sigma→0 (E₀):  -97482.999980 eV

Our DFT code, spin-polarised r²SCAN+U with U in eV of Ag 1.39 (matched to HSE06), Fe 4.04, polymorph S193, seeded moments: last state (some lines and columns)
Crystal: 27 atoms, lattice volume = 881.736 Å³
Starting moments: Σ|m| = 4.47 μB on 5 of 27 sites
SCF iter   1: dr2=3.46e1  M=5.000 μB ∫|m|=5.010 μB
SCF iter   2: dr2=1.48e1  M=5.000 μB ∫|m|=5.044 μB
SCF iter   8: dr2=3.58e-3  M=5.000 μB ∫|m|=5.056 μB
SCF iter  14: F=-97482.999978 eV  dr2=1.18e-5  M=5.000 μB ∫|m|=5.063 μB
SCF converged after 14 iterations
Magnetization: 5.0000 μB (119.0000 up, 114.0000 down)
Absolute magnetization: 5.0596 μB (∫|ρ↑−ρ↓|, with the PAW one-centre terms)
E sigma→0 (E₀):  -97482.999978 eV

Our DFT code, spin-polarised r²SCAN+U with U in eV of Ag 1.33 (matched to HSE06), Fe 4.15, polymorph S23, seeded moments: free atoms (some lines and columns)
Crystal: 54 atoms, lattice volume = 1684.407 Å³
Starting moments: Σ|m| = 11.05 μB on 11 of 54 sites
SCF iter   1: F=-194930.824770 eV  dr2=5.93e1  M=9.714 μB ∫|m|=9.831 μB
SCF iter   2: F=-194952.061469 eV  dr2=2.67e1  M=10.000 μB ∫|m|=10.157 μB
SCF iter   9: F=-194966.167185 eV  dr2=8.71e-3  M=10.000 μB ∫|m|=10.109 μB
SCF iter  17: F=-194966.188458 eV  dr2=6.88e-6  M=10.000 μB ∫|m|=10.116 μB
SCF converged after 17 iterations
Magnetization: 10.0000 μB (238.0000 up, 228.0000 down)
Absolute magnetization: 10.1068 μB (∫|ρ↑−ρ↓|, with the PAW one-centre terms)
E sigma→0 (E₀):  -194966.188458 eV

Our DFT code, spin-polarised r²SCAN+U with U in eV of Ag 1.33 (matched to HSE06), Fe 4.15, polymorph S23, seeded moments: nominal charges (some lines and columns)
Crystal: 54 atoms, lattice volume = 1684.407 Å³
Starting moments: Σ|m| = 10.55 μB on 11 of 54 sites
SCF iter   1: dr2=8.33e1  M=6.357 μB ∫|m|=8.174 μB
SCF iter   2: dr2=3.04e1  M=7.743 μB ∫|m|=9.069 μB
SCF iter  28: F=-194964.930944 eV  dr2=3.19e-1  M=6.630 μB ∫|m|=8.932 μB
SCF iter  54: F=-194965.187116 eV  dr2=4.30e-5  M=6.187 μB ∫|m|=8.935 μB
SCF converged after 54 iterations
Magnetization: 6.1865 μB (236.0933 up, 229.9067 down)
Absolute magnetization: 8.9160 μB (∫|ρ↑−ρ↓|, with the PAW one-centre terms)
E sigma→0 (E₀):  -194965.173871 eV

Our DFT code, spin-polarised r²SCAN+U with U in eV of Ag 1.33 (matched to HSE06), Fe 4.15, polymorph S23, seeded moments: last state (some lines and columns)
Crystal: 54 atoms, lattice volume = 1684.407 Å³
Starting moments: Σ|m| = 8.73 μB on 8 of 54 sites
SCF iter   1: dr2=5.49e1  M=10.000 μB ∫|m|=10.020 μB
SCF iter   2: dr2=2.49e1  M=10.000 μB ∫|m|=10.053 μB
SCF iter   9: dr2=1.00e-2  M=10.000 μB ∫|m|=10.118 μB
SCF iter  16: F=-194966.188463 eV  dr2=1.42e-6  M=10.000 μB ∫|m|=10.116 μB
SCF converged after 16 iterations
Magnetization: 10.0000 μB (238.0000 up, 228.0000 down)
Absolute magnetization: 10.1068 μB (∫|ρ↑−ρ↓|, with the PAW one-centre terms)
E sigma→0 (E₀):  -194966.188463 eV

Our DFT code, spin-polarised r²SCAN+U with U in eV of Ag 1.36 (matched to HSE06), Fe 4.13, polymorph S28, seeded moments: free atoms (some lines and columns)
Crystal: 54 atoms, lattice volume = 1700.364 Å³
Starting moments: Σ|m| = 10.86 μB on 10 of 54 sites
SCF iter   1: F=-194929.479176 eV  dr2=6.18e1  M=9.992 μB ∫|m|=10.085 μB
SCF iter   2: F=-194951.760565 eV  dr2=2.72e1  M=10.000 μB ∫|m|=10.141 μB
SCF iter   9: F=-194966.247129 eV  dr2=6.78e-3  M=10.000 μB ∫|m|=10.143 μB
SCF iter  16: F=-194966.262521 eV  dr2=4.35e-6  M=10.000 μB ∫|m|=10.128 μB
SCF converged after 16 iterations
Magnetization: 10.0000 μB (238.0000 up, 228.0000 down)
Absolute magnetization: 10.1176 μB (∫|ρ↑−ρ↓|, with the PAW one-centre terms)
E sigma→0 (E₀):  -194966.262521 eV

Our DFT code, spin-polarised r²SCAN+U with U in eV of Ag 1.36 (matched to HSE06), Fe 4.13, polymorph S28, seeded moments: nominal charges (some lines and columns)
Crystal: 54 atoms, lattice volume = 1700.364 Å³
Starting moments: Σ|m| = 10.36 μB on 10 of 54 sites
SCF iter   1: dr2=7.46e1  M=8.013 μB ∫|m|=8.512 μB
SCF iter   2: dr2=2.75e1  M=8.000 μB ∫|m|=8.975 μB
SCF iter  13: F=-194964.806267 eV  dr2=8.83e-1  M=6.000 μB ∫|m|=9.025 μB
SCF iter  25: F=-194965.379593 eV  dr2=3.69e-5  M=6.000 μB ∫|m|=9.079 μB
SCF converged after 25 iterations
Magnetization: 6.0000 μB (236.0000 up, 230.0000 down)
Absolute magnetization: 9.0544 μB (∫|ρ↑−ρ↓|, with the PAW one-centre terms)
E sigma→0 (E₀):  -194965.372511 eV

Our DFT code, spin-polarised r²SCAN+U with U in eV of Ag 1.36 (matched to HSE06), Fe 4.13, polymorph S28, seeded moments: last state (some lines and columns)
Crystal: 54 atoms, lattice volume = 1700.364 Å³
Starting moments: Σ|m| = 8.54 μB on 6 of 54 sites
SCF iter   1: dr2=5.69e1  M=10.000 μB ∫|m|=10.020 μB
SCF iter   2: dr2=2.48e1  M=10.000 μB ∫|m|=10.044 μB
SCF iter   9: dr2=4.97e-3  M=10.000 μB ∫|m|=10.129 μB
SCF iter  16: F=-194966.262526 eV  dr2=1.03e-6  M=10.000 μB ∫|m|=10.128 μB
SCF converged after 16 iterations
Magnetization: 10.0000 μB (238.0000 up, 228.0000 down)
Absolute magnetization: 10.1174 μB (∫|ρ↑−ρ↓|, with the PAW one-centre terms)
E sigma→0 (E₀):  -194966.262526 eV

Our DFT code, spin-polarised r²SCAN+U with U in eV of Ag 1.39 (matched to HSE06), Fe 4.16, polymorph S32, seeded moments: free atoms (some lines and columns)
Crystal: 27 atoms, lattice volume = 852.699 Å³
Starting moments: Σ|m| = 5.45 μB on 5 of 27 sites
SCF iter   1: F=-97470.170498 eV  dr2=2.35e1  M=5.000 μB ∫|m|=5.044 μB
SCF iter   2: F=-97477.394671 eV  dr2=1.13e1  M=5.000 μB ∫|m|=5.060 μB
SCF iter   8: F=-97483.122382 eV  dr2=6.04e-3  M=5.000 μB ∫|m|=5.076 μB
SCF iter  15: F=-97483.133525 eV  dr2=3.30e-6  M=5.000 μB ∫|m|=5.069 μB
SCF converged after 15 iterations
Magnetization: 5.0000 μB (119.0000 up, 114.0000 down)
Absolute magnetization: 5.0631 μB (∫|ρ↑−ρ↓|, with the PAW one-centre terms)
E sigma→0 (E₀):  -97483.133525 eV

Our DFT code, spin-polarised r²SCAN+U with U in eV of Ag 1.39 (matched to HSE06), Fe 4.16, polymorph S32, seeded moments: nominal charges (some lines and columns)
Crystal: 27 atoms, lattice volume = 852.699 Å³
Starting moments: Σ|m| = 5.2 μB on 5 of 27 sites
SCF iter   1: dr2=3.06e1  M=3.988 μB ∫|m|=4.175 μB
SCF iter   2: dr2=1.26e1  M=4.683 μB ∫|m|=4.784 μB
SCF iter  13: F=-97482.415470 eV  dr2=3.32e-1  M=3.000 μB ∫|m|=4.421 μB
SCF iter  25: F=-97482.653816 eV  dr2=1.99e-5  M=3.000 μB ∫|m|=4.559 μB
SCF converged after 25 iterations
Magnetization: 3.0000 μB (118.0000 up, 115.0000 down)
Absolute magnetization: 4.5490 μB (∫|ρ↑−ρ↓|, with the PAW one-centre terms)
E sigma→0 (E₀):  -97482.649942 eV

Our DFT code, spin-polarised r²SCAN+U with U in eV of Ag 1.39 (matched to HSE06), Fe 4.16, polymorph S32, seeded moments: last state (some lines and columns)
Crystal: 27 atoms, lattice volume = 852.699 Å³
Starting moments: Σ|m| = 4.27 μB on 3 of 27 sites
SCF iter   1: dr2=2.20e1  M=5.000 μB ∫|m|=5.010 μB
SCF iter   2: dr2=1.02e1  M=5.000 μB ∫|m|=5.055 μB
SCF iter   8: dr2=4.20e-3  M=5.000 μB ∫|m|=5.068 μB
SCF iter  15: F=-97483.133530 eV  dr2=1.02e-6  M=5.000 μB ∫|m|=5.069 μB
SCF converged after 15 iterations
Magnetization: 5.0000 μB (119.0000 up, 114.0000 down)
Absolute magnetization: 5.0630 μB (∫|ρ↑−ρ↓|, with the PAW one-centre terms)
E sigma→0 (E₀):  -97483.133530 eV

Our DFT code, spin-polarised r²SCAN+U with U in eV of Ag 1.36 (matched to HSE06), Fe 4.11, polymorph S361, seeded moments: free atoms (some lines and columns)
Crystal: 27 atoms, lattice volume = 859.977 Å³
Starting moments: Σ|m| = 5.62 μB on 6 of 27 sites
SCF iter   1: F=-97468.080004 eV  dr2=2.63e1  M=5.000 μB ∫|m|=5.060 μB
SCF iter   2: F=-97476.735871 eV  dr2=1.21e1  M=5.000 μB ∫|m|=5.080 μB
SCF iter   8: F=-97482.867941 eV  dr2=3.98e-3  M=5.000 μB ∫|m|=5.075 μB
SCF iter  15: F=-97482.872488 eV  dr2=1.94e-6  M=5.000 μB ∫|m|=5.064 μB
SCF converged after 15 iterations
Magnetization: 5.0000 μB (119.0000 up, 114.0000 down)
Absolute magnetization: 5.0600 μB (∫|ρ↑−ρ↓|, with the PAW one-centre terms)
E sigma→0 (E₀):  -97482.872488 eV

Our DFT code, spin-polarised r²SCAN+U with U in eV of Ag 1.36 (matched to HSE06), Fe 4.11, polymorph S361, seeded moments: nominal charges (some lines and columns)
Crystal: 27 atoms, lattice volume = 859.977 Å³
Starting moments: Σ|m| = 5.37 μB on 6 of 27 sites
SCF iter   1: dr2=3.43e1  M=3.545 μB ∫|m|=3.963 μB
SCF iter   2: dr2=1.46e1  M=4.874 μB ∫|m|=4.937 μB
SCF iter  22: F=-97482.045859 eV  dr2=3.12e-1  M=3.731 μB ∫|m|=4.609 μB
SCF iter  43: F=-97482.872468 eV  dr2=1.24e-5  M=5.000 μB ∫|m|=5.064 μB
SCF converged after 43 iterations
Magnetization: 5.0000 μB (119.0000 up, 114.0000 down)
Absolute magnetization: 5.0597 μB (∫|ρ↑−ρ↓|, with the PAW one-centre terms)
E sigma→0 (E₀):  -97482.872468 eV

Our DFT code, spin-polarised r²SCAN+U with U in eV of Ag 1.36 (matched to HSE06), Fe 4.11, polymorph S361, seeded moments: last state (some lines and columns)
Crystal: 27 atoms, lattice volume = 859.977 Å³
Starting moments: Σ|m| = 4.37 μB on 4 of 27 sites
SCF iter   1: dr2=2.55e1  M=5.000 μB ∫|m|=5.009 μB
SCF iter   2: dr2=1.17e1  M=5.000 μB ∫|m|=5.068 μB
SCF iter   8: dr2=5.12e-3  M=5.000 μB ∫|m|=5.064 μB
SCF iter  15: F=-97482.872491 eV  dr2=1.42e-6  M=5.000 μB ∫|m|=5.064 μB
SCF converged after 15 iterations
Magnetization: 5.0000 μB (119.0000 up, 114.0000 down)
Absolute magnetization: 5.0598 μB (∫|ρ↑−ρ↓|, with the PAW one-centre terms)
E sigma→0 (E₀):  -97482.872491 eV

Our DFT code, spin-polarised r²SCAN+U with U in eV of Ag 1.35 (matched to HSE06), Fe 4.15, polymorph S40 (state S27), seeded moments: free atoms (some lines and columns)
Crystal: 54 atoms, lattice volume = 1713.763 Å³
Starting moments: Σ|m| = 11.06 μB on 12 of 54 sites
SCF iter   1: F=-194938.093520 eV  dr2=5.13e1  M=10.000 μB ∫|m|=10.088 μB
SCF iter   2: F=-194954.194209 eV  dr2=2.40e1  M=10.000 μB ∫|m|=10.115 μB
SCF iter   9: F=-194966.273160 eV  dr2=2.36e-3  M=10.000 μB ∫|m|=10.134 μB
SCF iter  16: F=-194966.286790 eV  dr2=2.11e-6  M=10.000 μB ∫|m|=10.118 μB
SCF converged after 16 iterations
Magnetization: 10.0000 μB (238.0000 up, 228.0000 down)
Absolute magnetization: 10.1088 μB (∫|ρ↑−ρ↓|, with the PAW one-centre terms)
E sigma→0 (E₀):  -194966.286790 eV

Our DFT code, spin-polarised r²SCAN+U with U in eV of Ag 1.35 (matched to HSE06), Fe 4.15, polymorph S40 (state S27), seeded moments: nominal charges (some lines and columns)
Crystal: 54 atoms, lattice volume = 1713.763 Å³
Starting moments: Σ|m| = 10.56 μB on 12 of 54 sites
SCF iter   1: dr2=6.17e1  M=7.758 μB ∫|m|=8.026 μB
SCF iter   2: dr2=2.89e1  M=7.582 μB ∫|m|=8.780 μB
SCF iter  11: F=-194965.032229 eV  dr2=7.49e-1  M=6.429 μB ∫|m|=9.062 μB
SCF iter  21: F=-194965.575275 eV  dr2=1.65e-5  M=6.000 μB ∫|m|=9.198 μB
SCF converged after 21 iterations
Magnetization: 6.0000 μB (236.0000 up, 230.0000 down)
Absolute magnetization: 9.1756 μB (∫|ρ↑−ρ↓|, with the PAW one-centre terms)
E sigma→0 (E₀):  -194965.557507 eV

Our DFT code, spin-polarised r²SCAN+U with U in eV of Ag 1.35 (matched to HSE06), Fe 4.15, polymorph S40 (state S27), seeded moments: last state (some lines and columns)
Crystal: 54 atoms, lattice volume = 1713.763 Å³
Starting moments: Σ|m| = 8.74 μB on 8 of 54 sites
SCF iter   1: dr2=4.87e1  M=10.000 μB ∫|m|=10.017 μB
SCF iter   2: dr2=2.21e1  M=10.000 μB ∫|m|=10.095 μB
SCF iter   9: dr2=2.86e-3  M=10.000 μB ∫|m|=10.117 μB
SCF iter  16: F=-194966.286793 eV  dr2=5.40e-7  M=10.000 μB ∫|m|=10.118 μB
SCF converged after 16 iterations
Magnetization: 10.0000 μB (238.0000 up, 228.0000 down)
Absolute magnetization: 10.1087 μB (∫|ρ↑−ρ↓|, with the PAW one-centre terms)
E sigma→0 (E₀):  -194966.286793 eV

Our DFT code, spin-polarised r²SCAN+U with U in eV of Ag 1.35 (matched to HSE06), Fe 4.12, polymorph S43, seeded moments: free atoms (some lines and columns)
Crystal: 54 atoms, lattice volume = 1697.578 Å³
Starting moments: Σ|m| = 10.83 μB on 10 of 54 sites
SCF iter   1: F=-194880.313694 eV  dr2=1.16e2  M=7.938 μB ∫|m|=8.109 μB
SCF iter   2: F=-194938.559831 eV  dr2=4.50e1  M=10.000 μB ∫|m|=10.132 μB
SCF iter  11: F=-194964.228837 eV  dr2=2.59e0  M=10.000 μB ∫|m|=10.124 μB
SCF iter  20: F=-194966.238694 eV  dr2=9.30e-6  M=10.000 μB ∫|m|=10.130 μB
SCF converged after 20 iterations
Magnetization: 10.0000 μB (238.0000 up, 228.0000 down)
Absolute magnetization: 10.1186 μB (∫|ρ↑−ρ↓|, with the PAW one-centre terms)
E sigma→0 (E₀):  -194966.238694 eV

Our DFT code, spin-polarised r²SCAN+U with U in eV of Ag 1.35 (matched to HSE06), Fe 4.12, polymorph S43, seeded moments: nominal charges (some lines and columns)
Crystal: 54 atoms, lattice volume = 1697.578 Å³
Starting moments: Σ|m| = 10.33 μB on 10 of 54 sites
SCF iter   1: dr2=8.15e1  M=8.000 μB ∫|m|=8.278 μB
SCF iter   2: dr2=2.48e1  M=8.000 μB ∫|m|=9.202 μB
SCF iter  14: F=-194965.222615 eV  dr2=2.81e-2  M=6.461 μB ∫|m|=8.975 μB
SCF iter  27: F=-194965.241587 eV  dr2=1.80e-5  M=6.304 μB ∫|m|=8.897 μB
SCF converged after 27 iterations
Magnetization: 6.3043 μB (236.1522 up, 229.8478 down)
Absolute magnetization: 8.8767 μB (∫|ρ↑−ρ↓|, with the PAW one-centre terms)
E sigma→0 (E₀):  -194965.230501 eV

Our DFT code, spin-polarised r²SCAN+U with U in eV of Ag 1.35 (matched to HSE06), Fe 4.12, polymorph S43, seeded moments: last state (some lines and columns)
Crystal: 54 atoms, lattice volume = 1697.578 Å³
Starting moments: Σ|m| = 8.42 μB on 5 of 54 sites
SCF iter   1: dr2=5.65e1  M=9.986 μB ∫|m|=10.006 μB
SCF iter   2: dr2=2.41e1  M=10.000 μB ∫|m|=10.110 μB
SCF iter   9: dr2=3.09e-3  M=10.000 μB ∫|m|=10.129 μB
SCF iter  16: F=-194966.238702 eV  dr2=7.91e-7  M=10.000 μB ∫|m|=10.130 μB
SCF converged after 16 iterations
Magnetization: 10.0000 μB (238.0000 up, 228.0000 down)
Absolute magnetization: 10.1186 μB (∫|ρ↑−ρ↓|, with the PAW one-centre terms)
E sigma→0 (E₀):  -194966.238702 eV
